# The study of a defect for S2: MgCu2Se3O8

Its self-consistent runs, the preliminary ones and those for corrections included. Energies and band edges depend on the cutoff and k-points, and different programs and functionals share no zero. A gap that is reported also takes in k-points off these meshes
| Program | Functional | Cutoff (eV) | Cell | Å³/atom | k-points | Energy (eV) | Band edges on its mesh (eV) | Pressure (GPa) | Largest force (eV/Å) |
| --- | --- | --- | --- | --- | --- | --- | --- | --- | --- |
| Our DFT code | r2scan+rvv10 | 500 | Cu8Mg4Se12O32 | 13.459 | 8 | −144627.65893 | 7.7799 9.7761 | −0.298 | 0.1853 |
| Our DFT code | r2scan+rvv10 | 500 | Cu8Mg4Se12O32 | 13.484 | 8 | −144627.66750 | 7.7533 9.7841 | −0.004 | 0.0065 |
| Our DFT code | r2scan+rvv10 | 500 | Cu8Mg4Se12O32 | 13.484 | 31 | −144627.66758 | 7.7612 9.7679 | −0.004 | 0.0065 |
| Our DFT code | r2scan (the frozen core as stored) | 500 | Cu8Mg4Se12O32 | 13.484 | 8 | −144662.46525 | 7.7749 9.8099 | 1.030 | 0.0850 |
| Our DFT code | r2scan (the frozen core as stored) | 500 | Cu8Mg4Se12O32 | 13.484 | 31 | −144662.46532 | 7.7825 9.7961 | 1.030 | 0.0850 |
| Our DFT code | r2scan (the frozen core as stored) | 500 | Cu8Mg4Se12O32 | 13.484 | 31 | −144662.46532 | 7.7825 9.7961 |  |  |
| Our DFT code | hse06 (the frozen core as stored) | 500 | Cu8Mg4Se12O32 | 13.484 | 4 | −144459.45519 | 6.9452 10.1497 |  |  |
| Our DFT code | r2scan (the frozen core as stored) | 500 | Cu8Mg4Se12O32 | 13.484 | 18 | −144662.46536 | 7.7808 9.7917 | 1.030 | 0.0850 |
| VASP | r2scan | 420 | Cu8Mg4Se12O32 | 13.484 | 18 | −525.15742 |  | −0.586 | 0.2740 |
| VASP | r2scan+rvv10 | 420 | Cu8Mg4Se12O32 | 13.484 | 18 | −514.41352 |  | −1.553 | 0.3504 |
| Our DFT code | r2scan | 500 | Cu8Mg4Se12O32 | 13.484 | 8 | −144662.40064 | 7.7763 9.8128 | 1.070 | 0.0752 |
| Our DFT code | r2scan | 500 | Cu8Mg4Se12O32 | 13.484 | 31 | −144662.40072 | 7.7839 9.7990 | 1.070 | 0.0752 |
| Our DFT code | r2scan | 500 | Cu8Mg4Se12O32 | 13.484 | 8 | −144662.40064 | 7.7763 9.8128 |  |  |
| Our DFT code | r2scan | 500 | Cu8Mg4Se12O32 | 13.484 | 13 | −144662.40071 | 7.7815 9.7937 |  |  |
| VASP | r2scan+rvv10 | 420 | Cu1 | 11.438 | 145 | −10.53634 |  | −1.909 | 0.0000 |
| VASP | r2scan+rvv10 | 420 | Mg2 | 22.578 | 105 | −8.04282 |  | −0.419 | 0.0000 |
| VASP | r2scan+rvv10 | 420 | Se3 | 29.201 | 38 | −42.45748 |  | −0.683 | 0.0595 |
| Our DFT code | r2scan+rvv10 (spin) | 500 | Cu2Se4 | 19.558 | 24 | −35168.54628 |  | −1.243 | 0.0557 |
| Our DFT code | r2scan+rvv10 | 500 | Cu2Se4 | 19.223 | 30 | −35168.57007 |  | −0.011 | 0.0053 |
| Our DFT code | r2scan+rvv10 (spin) | 420 | Cu2Se4 | 19.223 | 60 | −35168.55569 |  | −0.056 | 0.0262 |
| Our DFT code | r2scan+rvv10 | 420 | Cu2Se4 | 19.223 | 60 | −35168.55569 |  | −0.053 | 0.0262 |
| Our DFT code | r2scan+rvv10 | 500 | Cu2Se4 | 19.223 | 140 | −35168.55994 |  | −0.017 | 0.0257 |
| Our DFT code | r2scan+rvv10 (spin) | 420 | Cu2Se4 | 19.223 | 60 | −35168.44983 |  | 0.301 | 0.0843 |
| Our DFT code | r2scan+rvv10 (spin) | 420 | Cu2Se4 | 19.223 | 84 | −35168.55569 |  | −0.071 | 0.0264 |
| Our DFT code | r2scan+rvv10 (spin) | 420 | Cu4Se8 | 19.223 | 36 | −70337.11994 |  | −0.034 | 0.0121 |
| Our DFT code | r2scan+rvv10 | 420 | Cu2Se4 | 19.223 | 64 | −35168.55997 |  | −0.030 | 0.0120 |
| Our DFT code | r2scan+rvv10 (spin) | 500 | Cu8Se8O24 | 12.931 | 9 | −110464.25564 | 7.1070 7.6728 | −2.008 | 0.6222 |
| Our DFT code | r2scan+rvv10 (spin) | 500 | Cu8Se8O24 | 12.495 | 9 | −110464.49163 | 7.5185 8.2976 | 0.024 | 0.0406 |
| Our DFT code | r2scan+rvv10 (spin) | 500 | Cu8Se8O24 | 12.495 | 30 | −110464.49200 | 7.5366 8.2976 | 0.024 | 0.0407 |
| Our DFT code | r2scan+rvv10 | 420 | Cu8Se8O24 | 12.495 | 10 | −110462.09910 | 8.0850 8.2285 | 0.468 | 0.7517 |
| Our DFT code | r2scan+rvv10 (spin) | 420 | Cu8Se8O24 | 12.495 | 10 | −110464.33870 | 7.5338 8.2995 | 0.035 | 0.0415 |
| Our DFT code | r2scan+rvv10 (spin) | 420 | Cu8Se8O24 | 12.495 | 10 | −110464.46108 | 7.5096 8.7717 | 0.039 | 0.1925 |
| Our DFT code | r2scan+rvv10 (spin) | 420 | Cu8Se8O24 | 12.495 | 13 | −110464.31158 | 7.5762 8.5832 | −0.004 | 0.0515 |
| Our DFT code | r2scan+rvv10 (spin) | 420 | Cu8Se8O24 | 12.495 | 10 | −110464.48692 | 7.4711 8.7412 | 0.061 | 0.1823 |
| Our DFT code | r2scan+rvv10 (spin) | 420 | Cu8Se8O24 | 12.495 | 10 | −110464.51040 | 7.4923 8.7505 | 0.050 | 0.1784 |
| Our DFT code | r2scan+rvv10 (spin) | 500 | Cu8Se8O24 | 12.504 | 8 | −110464.68023 | 7.4715 8.7686 | −0.054 | 0.0589 |
| Our DFT code | r2scan+rvv10 (spin) | 500 | Cu8Se4O16 | 12.694 | 13 | −84021.89185 | 8.0234 8.6824 | −1.766 | 0.3359 |
| Our DFT code | r2scan+rvv10 (spin) | 500 | Cu8Se4O16 | 12.284 | 13 | −84022.03276 | 8.4578 9.1846 | 0.033 | 0.0321 |
| Our DFT code | r2scan+rvv10 (spin) | 500 | Cu8Se4O16 | 12.284 | 46 | −84022.03278 | 8.4578 9.1846 | 0.033 | 0.0321 |
| Our DFT code | r2scan+rvv10 | 420 | Cu8Se4O16 | 12.284 | 14 | −84019.93255 |  | −0.021 | 0.3806 |
| Our DFT code | r2scan+rvv10 (spin) | 420 | Cu8Se4O16 | 12.284 | 14 | −84021.91904 | 8.4598 9.1868 | 0.040 | 0.0345 |
| Our DFT code | r2scan+rvv10 (spin) | 420 | Cu8Se4O16 | 12.284 | 19 | −84021.92599 | 8.3190 9.4211 | 0.008 | 0.1009 |
| Our DFT code | r2scan+rvv10 (spin) | 420 | Cu8Se4O16 | 12.284 | 19 | −84021.96443 | 8.3049 9.4961 | −0.019 | 0.1093 |
| Our DFT code | r2scan+rvv10 (spin) | 420 | Cu8Se4O16 | 12.284 | 14 | −84021.84685 | 8.5966 9.4359 | −0.016 | 0.1739 |
| Our DFT code | r2scan+rvv10 (spin) | 420 | Cu8Se4O16 | 12.284 | 14 | −84021.93238 | 8.4071 9.4840 | −0.037 | 0.1240 |
| Our DFT code | r2scan+rvv10 (spin) | 420 | Cu8Se4O16 | 12.284 | 19 | −84022.00039 | 8.2886 9.4902 | 0.021 | 0.1504 |
| Our DFT code | r2scan+rvv10 (spin) | 500 | Cu8Se4O16 | 12.284 | 61 | −84022.11412 | 8.2892 9.4901 | 0.014 | 0.1498 |
| Our DFT code | r2scan+rvv10 (spin) | 500 | Mg16Se16O48 | 13.776 | 6 | −145741.71344 | 4.7680 9.2388 | −1.183 | 0.1123 |
| Our DFT code | r2scan+rvv10 | 500 | Mg16Se16O48 | 13.410 | 4 | −145741.85024 | 5.0696 9.5289 | −0.010 | 0.0099 |
| Our DFT code | r2scan+rvv10 | 500 | Mg16Se16O48 | 13.410 | 16 | −145741.85004 | 5.0759 9.5031 | −0.010 | 0.0099 |
